# Charges and bonding: MnAg2B12O21, polymorph S11

The nominal charges in MnAg2B12O21 are Mn +2, Ag +2, B +3 and O -2.

Charges and bonding of MnAg2B12O21 in polymorph S11
Structure: S11 (P1), 36 atoms
Spins: parallel, as relaxed; U − J: Mn 1.6 eV, as calculated in VASP for this composition, chosen within the range tried to match HSE06's moment
Method: Bader basins of the density in r²SCAN+U with rVV10, by critic2

Bader charges (e) and basin volumes (Å³), as each element's mean (± is the change with lighter settings and to HSE06, and at least 0.01)
Mn: +2.09 ± 0.03, nominal charge +2, volume 6.6
Ag: +0.73 ± 0.01, nominal charge +2, volume 21.5, sites from +0.72 to +0.74
B: +2.42 ± 0.02, nominal charge +3, volume 1.5, sites from +2.40 to +2.44
O: -1.55 ± 0.01, nominal charge -2, volume 14.8, sites from -1.62 to -1.34
Nominal charges are assumed with the formula, for every polymorph alike, and need not be this structure's oxidation states

Hirshfeld charges (e), as each element's mean
Mn +0.52, Ag +0.37, B +0.27, O -0.21

Least density on the line between neighbours (e/Å³), as a mean, with their mean distance and the ELF there
B–O: 1.34 at 1.39 Å, ELF 0.74
Mn–O: 0.78 at 1.89 Å, ELF 0.20
Ag–O: 0.33 at 2.37 Å, ELF 0.08
Ag–Ag: 0.04 at 3.76 Å, ELF 0.02
Only the outer shell of B counts in this ELF, which raises it beside that element even where a bond is ionic. A high value there doesn't show covalent bonding.

Range of the smooth density's electrostatic energy at the nuclei, among each element's sites (eV; not core levels: no exchange, correlation or one-centre terms)
Mn 0.00, Ag 0.35, B 1.15, O 1.86

Moments of 0.1 μB or more, in spheres (radii Mn 0.82 Å; the spin outside is missed, so projected moments can be larger)
Mn +2.47

Wall time and hardware
r²SCAN+rVV10+U, self-consistent (for the charges), in VASP at 600 eV, 36 atoms of S11 (P1), 10 k-points, 144 bands: 873 s on 16 CPU cores (Intel(R) Xeon(R) Processor @ 2.80GHz)
r²SCAN+rVV10+U, ELF of converged orbitals (for the charges), in VASP at 600 eV, 36 atoms of S11 (P1), 10 k-points, 144 bands: 13 s on 16 CPU cores (Intel(R) Xeon(R) Processor @ 2.80GHz)
r²SCAN+U, self-consistent (for the charges' error bars), in VASP at 500 eV, 36 atoms of S11 (P1), 8 k-points, 142 bands: 200 s on 16 CPU cores (AMD EPYC)
HSE06, self-consistent from converged r²SCAN+U orbitals (for the charges' error bars), in VASP at 500 eV, 36 atoms of S11 (P1), 8 k-points, 116 bands: 2224 s on 16 CPU cores (AMD EPYC)
Bader basins in critic2, 36 atoms of S11 (P1), grid 108×144×144: 7.3 s with 16 CPU threads (Intel(R) Xeon(R) Processor @ 2.80GHz)
Hirshfeld charges in critic2, 36 atoms of S11 (P1), grid 108×144×144: 20.2 s with 16 CPU threads (Intel(R) Xeon(R) Processor @ 2.80GHz)
